# A search for the first reaction for S1: Ba5Eu2Se4O16

Its self-consistent runs, the preliminary ones and those for corrections included. Energies and band edges depend on the program, functional, cutoff and k-points. VASP's pressures are less well converged than its energies
| Program | Functional | Cutoff (eV) | Cell | Å³/atom | k-points | Energy (eV) | Pressure (GPa) | Largest force (eV/Å) |
| --- | --- | --- | --- | --- | --- | --- | --- | --- |
| VASP | r2scan+rvv10 (spin) | 500 | Ba2Eu4O8 | 16.607 | 11 | −300.25066 |  | 0.0608 |
| VASP | r2scan+rvv10 (spin) | 600 | Ba2Eu4O8 | 16.447 | 14 | −300.28848 | 0.026 | 0.0097 |
| VASP | r2scan+rvv10 (spin) | 500 | Ba2Eu4O8 | 16.447 | 23 | −300.20024 |  | 0.0220 |
| VASP | r2scan+rvv10 (spin) | 500 | Ba2Eu4O8 | 16.447 | 23 | −300.26245 |  | 0.0111 |
| VASP | r2scan+rvv10 (spin) | 500 | Ba2Eu4O8 | 16.447 | 23 | −300.26188 |  | 0.0174 |
| VASP | r2scan+rvv10 (spin) | 500 | Ba4Eu8O16 | 16.447 | 21 | −600.43251 |  | 0.0296 |
| VASP | r2scan+rvv10 (spin) | 500 | Ba2Eu4O8 | 16.447 | 28 | −300.26247 |  | 0.0108 |
| VASP | r2scan+rvv10 (spin) | 600 | Ba2Eu4O8 | 16.447 | 50 | −300.28732 | 0.038 | 0.0187 |
| VASP | r2scan+rvv10 (spin) | 500 | Ba2Se2O6 | 17.486 | 12 | −138.80840 |  | 0.0664 |
| VASP | r2scan+rvv10 | 600 | Ba2Se2O6 | 17.115 | 11 | −138.82769 | 0.032 | 0.0085 |
| VASP | r2scan+rvv10 | 600 | Ba2Se2O6 | 17.115 | 42 | −138.82789 | 0.005 | 0.0079 |
| VASP | r2scan+rvv10 (spin) | 500 | Ba1Se1 | 36.534 | 8 | −46.29501 |  | 0.0000 |
| VASP | r2scan+rvv10 | 600 | Ba1Se1 | 36.180 | 8 | −46.29848 | −0.009 | 0.0000 |
| VASP | r2scan+rvv10 | 600 | Ba1Se1 | 36.180 | 20 | −46.30319 | −0.024 | 0.0000 |
| VASP | r2scan+rvv10 (spin) | 500 | Eu16O24 | 16.040 | 3 | −890.37423 |  | 0.0355 |
| VASP | r2scan+rvv10 (spin) | 600 | Eu16O24 | 15.909 | 4 | −890.46411 | 0.055 | 0.0063 |
| VASP | r2scan+rvv10 (spin) | 500 | Eu16O24 | 15.909 | 4 | −890.25140 |  | 0.0352 |
| VASP | r2scan+rvv10 (spin) | 500 | Eu16O24 | 15.909 | 4 | −890.38738 |  | 0.0070 |
| VASP | r2scan+rvv10 (spin) | 500 | Eu16O24 | 15.909 | 8 | −890.13632 |  | 0.0267 |
| VASP | r2scan+rvv10 (spin) | 600 | Eu16O24 | 15.909 | 11 | −890.46225 | 0.140 | 0.0058 |
| VASP | r2scan+rvv10 (spin) | 500 | Ba8H16O16 | 12.642 | 6 | −444.67482 |  | 0.2156 |
| VASP | r2scan+rvv10 | 600 | Ba8H16O16 | 12.150 | 5 | −444.95022 | 0.039 | 0.0319 |
| VASP | r2scan+rvv10 | 600 | Ba8H16O16 | 12.150 | 20 | −444.95213 | −0.038 | 0.0313 |
